# More states and competing phases in DFT: Nb2V6SnO21

DFT here is VASP in r²SCAN+rVV10.

NbVO4, as DFT relaxed it:
I41md; a 6.610, b 6.610, c 6.011, α 90.0, β 90.0, γ 90.0
Nb 4a 0.500 0.000 0.013
V 4a 0.500 0.000 0.500
O 8b 0.204 0.000 0.493
O 8b 0.199 0.000 0.000
Nb has 6 O at 1.93–2.05 Å; V has 6 O at 1.96–2.05 Å; Nb–V contacts of 2.93 Å.

The relaxation of NbVO4 on the coarser k-mesh, printed by the script:
step   energy/eV  volume/Å³  force/(eV/Å)  pressure/GPa  cycles
   1   -164.0258    133.973        0.5544        -5.639      20
   2  -164.10468    131.296        0.0463        -0.002      13
   3   -164.1053    131.314        0.0049         0.095      12

VASP's OSZICAR for NbVO4, on the final 5×5×5 k-mesh:
       N       E                     dE             d eps       ncg     rms          rms(c)
DAV:   1     0.152307477389E+04    0.15231E+04   -0.59693E+04  8032   0.170E+03
DAV:   2    -0.762400856253E+02   -0.15993E+04   -0.14471E+04  9056   0.898E+02
DAV:   3    -0.238868357185E+03   -0.16263E+03   -0.15841E+03 10384   0.272E+02
DAV:   4    -0.245061853831E+03   -0.61935E+01   -0.60860E+01 10256   0.562E+01
DAV:   5    -0.245248183872E+03   -0.18633E+00   -0.18507E+00  8352   0.967E+00
DAV:   6    -0.245269794858E+03   -0.21611E-01   -0.21582E-01 10608   0.433E+00    0.136E+02
DAV:   7    -0.170164452841E+03    0.75105E+02   -0.63838E+01  9248   0.654E+01    0.447E+01
DAV:   8    -0.163636781477E+03    0.65277E+01   -0.15551E+01 11072   0.333E+01    0.255E+01
DAV:   9    -0.163806345723E+03   -0.16956E+00   -0.43391E+00 10432   0.121E+01    0.228E+01
DAV:  10    -0.164002675676E+03   -0.19633E+00   -0.11410E+00 10416   0.941E+00    0.422E+00
DAV:  11    -0.164053518756E+03   -0.50843E-01   -0.12418E-01 11360   0.323E+00    0.387E+00
DAV:  12    -0.164084706882E+03   -0.31188E-01   -0.68573E-02 10496   0.166E+00    0.215E+00
DAV:  13    -0.164099760266E+03   -0.15053E-01   -0.46618E-02 10448   0.145E+00    0.131E+00
DAV:  14    -0.164103976339E+03   -0.42161E-02   -0.68176E-03  9840   0.704E-01    0.573E-01
DAV:  15    -0.164104860573E+03   -0.88423E-03   -0.31966E-03  9584   0.388E-01    0.188E-01
DAV:  16    -0.164105085186E+03   -0.22461E-03   -0.41787E-04 11312   0.151E-01    0.212E-01
DAV:  17    -0.164105104110E+03   -0.18924E-04   -0.99227E-05 10880   0.816E-02    0.425E-02
DAV:  18    -0.164105112230E+03   -0.81193E-05   -0.52449E-05  6848   0.439E-02    0.465E-02
DAV:  19    -0.164105113595E+03   -0.13652E-05   -0.70975E-06  4624   0.274E-02
   1 F= -.16410511E+03 E0= -.16410511E+03  d E =-.444112E-11  mag=     4.0002

VSnO4, as DFT relaxed it:
Cmmm; a 6.461, b 6.503, c 3.102, α 90.0, β 90.0, γ 90.0
V 2b 0.500 0.000 0.000
Sn 2d 0.000 0.000 0.500
O 4g 0.792 0.000 0.000
O 4j 0.500 0.186 0.500
V has 6 O at 1.88–1.97 Å; Sn has 6 O at 2.04–2.05 Å.

The relaxation of VSnO4 on the coarser k-mesh, printed by the script:
step  energy/eV  volume/Å³  force/(eV/Å)  pressure/GPa  cycles
   1  -76.87129     65.899        0.2013        -2.485      20
   2  -76.87846     65.173        0.0039         0.028      15

VASP's OSZICAR for VSnO4, on the final 7×5×5 k-mesh:
       N       E                     dE             d eps       ncg     rms          rms(c)
DAV:   1     0.754531337704E+03    0.75453E+03   -0.25053E+04  9464   0.787E+03
DAV:   2     0.334249928578E+02   -0.72111E+03   -0.65308E+03 10936   0.171E+03
DAV:   3    -0.101618720132E+03   -0.13504E+03   -0.13121E+03 11472   0.444E+02
DAV:   4    -0.109997985885E+03   -0.83793E+01   -0.83179E+01 11472   0.922E+01
DAV:   5    -0.110255010871E+03   -0.25702E+00   -0.25649E+00  9088   0.167E+01
DAV:   6    -0.110299374789E+03   -0.44364E-01   -0.44349E-01 10184   0.859E+00    0.348E+01
DAV:   7    -0.777098729823E+02    0.32590E+02   -0.24174E+01 10048   0.122E+02    0.202E+01
DAV:   8    -0.767088018240E+02    0.10011E+01   -0.86151E+00 11424   0.939E+01    0.152E+01
DAV:   9    -0.769345853223E+02   -0.22578E+00   -0.14109E+00 11384   0.317E+01    0.136E+01
DAV:  10    -0.770776099688E+02   -0.14302E+00   -0.19961E+00 10672   0.741E+01    0.583E+00
DAV:  11    -0.769037026492E+02    0.17391E+00   -0.49897E-01 11064   0.281E+01    0.311E+00
DAV:  12    -0.768862115823E+02    0.17491E-01   -0.13034E-01 10928   0.951E+00    0.107E+00
DAV:  13    -0.768785479817E+02    0.76636E-02   -0.19325E-02 11184   0.404E+00    0.608E-01
DAV:  14    -0.768784469758E+02    0.10101E-03   -0.26638E-03 11168   0.133E+00    0.190E-01
DAV:  15    -0.768784968844E+02   -0.49909E-04   -0.62030E-04 11024   0.552E-01    0.123E-01
DAV:  16    -0.768785036736E+02   -0.67892E-05   -0.13692E-04 10704   0.124E-01    0.715E-02
DAV:  17    -0.768784906980E+02    0.12976E-04   -0.20610E-05  9416   0.123E-01    0.238E-02
DAV:  18    -0.768784932543E+02   -0.25563E-05   -0.10571E-05  8184   0.126E-01    0.150E-02
DAV:  19    -0.768784953984E+02   -0.21440E-05   -0.49793E-06  6456   0.478E-02    0.131E-02
DAV:  20    -0.768784957277E+02   -0.32930E-06   -0.18036E-06  4712   0.253E-02
   1 F= -.76878496E+02 E0= -.76878496E+02  d E =-.124866E-38  mag=     1.0000

NbV3O8, as DFT relaxed it:
Cm; a 12.234, b 3.722, c 6.575, α 90.0, β 106.7, γ 90.0
Nb 2a 0.808 0.500 0.726
V 2a 0.601 0.000 0.682
V 2a 0.899 0.500 0.311
V 2a 0.692 0.000 0.262
O 2a 0.862 0.000 0.301
O 2a 0.766 0.000 0.655
O 2a 0.637 0.000 0.003
O 2a 0.560 0.000 0.372
O 2a 0.941 0.500 0.631
O 2a 0.867 0.500 0.005
O 2a 0.733 0.500 0.345
O 2a 0.635 0.500 0.707
Nb has 5 O at 1.77–2.08 Å, not counting any longer bonds; V has 5 or 6 O at 1.64–2.10 Å, not counting any longer bonds; Nb–V contacts of 3.09 Å.

The relaxation of NbV3O8 on the coarser k-mesh, printed by the script:
step   energy/eV  volume/Å³  force/(eV/Å)  pressure/GPa  cycles
   1  -152.39675    146.032        0.8875        -4.379      24
   2  -152.45456    143.428        0.0978         -0.12      17
   3  -152.45578    143.307        0.0316         0.127      15
   4  -152.45597    143.402        0.0206         0.043      15
   5   -152.4556    143.462        0.0276        -0.044      15
   6   -152.4559    143.433        0.0053         0.006      16
   7  -152.46229    143.433        0.1316        -0.008      24
   8  -152.46408     143.39        0.0558         0.007      15
   9  -152.46402    143.431        0.0661          0.01      15
  10  -152.46499    143.402        0.0092          0.03      15

VASP's OSZICAR for NbV3O8, on the final 9×6×5 k-mesh:
       N       E                     dE             d eps       ncg     rms          rms(c)
DAV:   1     0.260340550983E+04    0.26034E+04   -0.49431E+04 36600   0.205E+03
DAV:   2     0.321089945395E+03   -0.22823E+04   -0.21947E+04 47689   0.117E+03
DAV:   3    -0.158837584822E+03   -0.47993E+03   -0.44792E+03 62620   0.558E+02
DAV:   4    -0.226468721101E+03   -0.67631E+02   -0.65166E+02 64824   0.239E+02
DAV:   5    -0.233154770787E+03   -0.66860E+01   -0.64257E+01 62952   0.705E+01
DAV:   6    -0.234204475389E+03   -0.10497E+01   -0.99328E+00 64496   0.269E+01    0.992E+01
DAV:   7    -0.157223732510E+03    0.76981E+02   -0.66895E+01 57568   0.982E+01    0.397E+01
DAV:   8    -0.151898377129E+03    0.53254E+01   -0.47009E+01 63688   0.714E+01    0.226E+01
DAV:   9    -0.152417329525E+03   -0.51895E+00   -0.11068E+01 61304   0.331E+01    0.240E+01
DAV:  10    -0.152366006931E+03    0.51323E-01   -0.13704E+00 63128   0.114E+01    0.209E+01
DAV:  11    -0.152544237339E+03   -0.17823E+00   -0.11251E+00 64144   0.152E+01    0.105E+01
DAV:  12    -0.152429384448E+03    0.11485E+00   -0.85130E-01 62240   0.135E+01    0.512E+00
DAV:  13    -0.152434271101E+03   -0.48867E-02   -0.18064E-01 63504   0.647E+00    0.365E+00
DAV:  14    -0.152471274224E+03   -0.37003E-01   -0.25563E-01 65264   0.652E+00    0.262E+00
DAV:  15    -0.152467888147E+03    0.33861E-02   -0.32940E-02 63288   0.223E+00    0.118E+00
DAV:  16    -0.152468379557E+03   -0.49141E-03   -0.34226E-02 64416   0.209E+00    0.472E-01
DAV:  17    -0.152469948060E+03   -0.15685E-02   -0.66675E-03 63264   0.927E-01    0.276E-01
DAV:  18    -0.152470516033E+03   -0.56797E-03   -0.25443E-03 64776   0.621E-01    0.258E-01
DAV:  19    -0.152470605084E+03   -0.89051E-04   -0.47817E-04 63432   0.252E-01    0.958E-02
DAV:  20    -0.152470676476E+03   -0.71392E-04   -0.14261E-04 62984   0.183E-01    0.591E-02
DAV:  21    -0.152470694173E+03   -0.17697E-04   -0.38986E-05 45152   0.856E-02    0.197E-02
DAV:  22    -0.152470694657E+03   -0.48364E-06   -0.96457E-06 32008   0.515E-02
   1 F= -.15247069E+03 E0= -.15246499E+03  d E =-.114106E-01  mag=     3.9999

V3SnO8, as DFT relaxed it:
P2; a 4.523, b 5.492, c 4.921, α 90.0, β 90.6, γ 90.0
V 1a 0.000 0.181 0.000
V 1c 0.500 0.665 0.000
V 1d 0.500 0.334 0.500
Sn 1b 0.000 0.835 0.500
O 2e 0.234 0.883 0.854
O 2e 0.232 0.130 0.330
O 2e 0.265 0.374 0.829
O 2e 0.287 0.606 0.319
V has 6 O at 1.81–2.09 Å; Sn has 6 O at 2.02–2.11 Å.

The relaxation of V3SnO8 on the coarser k-mesh, printed by the script:
step   energy/eV  volume/Å³  force/(eV/Å)  pressure/GPa  cycles
   1  -147.46926    123.313        0.1889        -2.124      26
   2  -147.48697    122.207        0.0865         0.012      15
   3   -147.4886    122.184        0.0318         0.162      15
   4  -147.48882    122.222        0.0185         0.016      15

VASP's OSZICAR for V3SnO8, on the final 7×7×6 k-mesh:
       N       E                     dE             d eps       ncg     rms          rms(c)
DAV:   1     0.240065307178E+04    0.24007E+04   -0.47075E+04 43996   0.737E+03
DAV:   2     0.390785939172E+03   -0.20099E+04   -0.18872E+04 52676   0.190E+03
DAV:   3    -0.116402880814E+03   -0.50719E+03   -0.47564E+03 53136   0.758E+02
DAV:   4    -0.209406004793E+03   -0.93003E+02   -0.89025E+02 52548   0.350E+02
DAV:   5    -0.223374610723E+03   -0.13969E+02   -0.13540E+02 54376   0.147E+02
DAV:   6    -0.225117948530E+03   -0.17433E+01   -0.16798E+01 52744   0.471E+01    0.470E+01
DAV:   7    -0.150412771064E+03    0.74705E+02   -0.60684E+01 48024   0.124E+02    0.251E+01
DAV:   8    -0.147595713694E+03    0.28171E+01   -0.38377E+01 53976   0.128E+02    0.208E+01
DAV:   9    -0.147388326091E+03    0.20739E+00   -0.64186E+00 52048   0.444E+01    0.192E+01
DAV:  10    -0.147285168570E+03    0.10316E+00   -0.89544E-01 54044   0.152E+01    0.166E+01
DAV:  11    -0.149565693869E+03   -0.22805E+01   -0.74599E+00 51200   0.944E+01    0.137E+01
DAV:  12    -0.147481960928E+03    0.20837E+01   -0.30423E+00 53560   0.517E+01    0.378E+00
DAV:  13    -0.147465508381E+03    0.16453E-01   -0.75594E-01 52996   0.120E+01    0.250E+00
DAV:  14    -0.147476553124E+03   -0.11045E-01   -0.57412E-02 54176   0.355E+00    0.181E+00
DAV:  15    -0.147494821252E+03   -0.18268E-01   -0.46440E-02 51780   0.552E+00    0.164E+00
DAV:  16    -0.147499166778E+03   -0.43455E-02   -0.26933E-02 54232   0.189E+00    0.741E-01
DAV:  17    -0.147495428727E+03    0.37381E-02   -0.10299E-02 51120   0.297E+00    0.247E-01
DAV:  18    -0.147496115062E+03   -0.68633E-03   -0.28505E-03 54320   0.854E-01    0.158E-01
DAV:  19    -0.147496173489E+03   -0.58427E-04   -0.30550E-04 52800   0.323E-01    0.653E-02
DAV:  20    -0.147496169147E+03    0.43418E-05   -0.13904E-04 53036   0.223E-01    0.505E-02
DAV:  21    -0.147496189073E+03   -0.19926E-04   -0.40083E-05 31276   0.917E-02    0.253E-02
DAV:  22    -0.147496186608E+03    0.24654E-05   -0.13055E-05 21000   0.934E-02
   1 F= -.14749619E+03 E0= -.14749345E+03  d E =-.546431E-02  mag=     3.0001

V5O12, as DFT relaxed it:
P1; a 4.844, b 5.212, c 7.289, α 97.2, β 90.1, γ 90.8
V 0.022 0.023 0.017
V 0.474 0.495 0.486
V 0.966 0.997 0.479
V 0.532 0.496 0.022
V 0.992 0.596 0.727
O 0.296 0.762 0.582
O 0.108 0.961 0.268
O 0.320 0.145 0.965
O 0.164 0.301 0.588
O 0.827 0.282 0.072
O 0.384 0.474 0.267
O 0.673 0.456 0.764
O 0.180 0.622 0.927
O 0.809 0.652 0.476
O 0.681 0.776 0.075
O 0.895 0.933 0.771
O 0.676 0.146 0.453
V has 4 to 6 O at 1.62–2.15 Å (uncounted ones from 2.21); V–V contacts of 2.88 Å.

The relaxation of V5O12 on the coarser k-mesh, printed by the script:
step   energy/eV  volume/Å³  force/(eV/Å)  pressure/GPa  cycles
   1  -190.58024    186.004        0.5559        -3.854      39
   2  -190.63517    182.287        0.0924        -0.191      13
   3  -190.63682    182.405          0.06         0.318      12
   4  -190.63764    182.534        0.0156         0.001      13

VASP's OSZICAR for V5O12, on the final 5×5×3 k-mesh:
       N       E                     dE             d eps       ncg     rms          rms(c)
DAV:   1     0.381641663942E+04    0.38164E+04   -0.65333E+04 15696   0.222E+03
DAV:   2     0.586312418181E+03   -0.32301E+04   -0.31060E+04 19464   0.127E+03
DAV:   3    -0.148358827057E+03   -0.73467E+03   -0.67844E+03 26564   0.705E+02
DAV:   4    -0.295218423640E+03   -0.14686E+03   -0.13888E+03 26728   0.349E+02
DAV:   5    -0.314150894973E+03   -0.18932E+02   -0.18603E+02 27000   0.121E+02
DAV:   6    -0.316487622136E+03   -0.23367E+01   -0.22972E+01 26384   0.338E+01    0.563E+01
DAV:   7    -0.198449916397E+03    0.11804E+03   -0.53636E+01 24064   0.120E+02    0.307E+01
DAV:   8    -0.204654586863E+03   -0.62047E+01   -0.14244E+02 26024   0.142E+02    0.475E+01
DAV:   9    -0.204928189391E+03   -0.27360E+00   -0.17276E+01 25148   0.417E+01    0.447E+01
DAV:  10    -0.193701533827E+03    0.11227E+02   -0.83926E+00 26216   0.600E+01    0.308E+01
DAV:  11    -0.190839673757E+03    0.28619E+01   -0.41318E+00 25896   0.310E+01    0.276E+01
DAV:  12    -0.190651283072E+03    0.18839E+00   -0.70940E-01 26424   0.127E+01    0.344E+01
DAV:  13    -0.189521981700E+03    0.11293E+01   -0.20821E+00 25760   0.247E+01    0.538E+01
DAV:  14    -0.187766233772E+03    0.17557E+01   -0.18193E+00 26464   0.128E+01    0.750E+01
DAV:  15    -0.189622919460E+03   -0.18567E+01   -0.16324E+00 26328   0.165E+01    0.545E+01
DAV:  16    -0.190576271249E+03   -0.95335E+00   -0.14251E+00 26160   0.113E+01    0.334E+01
DAV:  17    -0.190617423225E+03   -0.41152E-01   -0.46815E-01 26896   0.117E+01    0.222E+01
DAV:  18    -0.190581179875E+03    0.36243E-01   -0.11154E+00 26512   0.159E+01    0.147E+00
DAV:  19    -0.190615724584E+03   -0.34545E-01   -0.46873E-01 26552   0.675E+00    0.464E+00
DAV:  20    -0.190624837452E+03   -0.91129E-02   -0.38186E-02 26208   0.274E+00    0.352E+00
DAV:  21    -0.190633445917E+03   -0.86085E-02   -0.23199E-02 26392   0.233E+00    0.825E-01
DAV:  22    -0.190636301835E+03   -0.28559E-02   -0.14338E-02 26584   0.143E+00    0.173E+00
DAV:  23    -0.190637124659E+03   -0.82282E-03   -0.27493E-03 27376   0.704E-01    0.111E+00
DAV:  24    -0.190637575594E+03   -0.45094E-03   -0.14446E-03 26480   0.374E-01    0.569E-01
DAV:  25    -0.190637702356E+03   -0.12676E-03   -0.14470E-03 26408   0.497E-01    0.137E-01
DAV:  26    -0.190637753054E+03   -0.50698E-04   -0.37691E-04 26472   0.184E-01    0.654E-02
DAV:  27    -0.190637762216E+03   -0.91613E-05   -0.12589E-05 13312   0.764E-02    0.493E-02
DAV:  28    -0.190637747124E+03    0.15092E-04   -0.76133E-06 11584   0.688E-02    0.102E-02
DAV:  29    -0.190637748390E+03   -0.12658E-05   -0.88353E-06 11320   0.543E-02
   1 F= -.19063775E+03 E0= -.19063775E+03  d E =-.805521E-14  mag=     1.0000

V2SnO7, as DFT relaxed it:
C2/c; a 16.634, b 4.744, c 5.478, α 90.0, β 92.3, γ 90.0
V 8f 0.097 0.754 0.350
Sn 4d 0.250 0.250 0.500
O 8f 0.076 0.555 0.579
O 8f 0.139 0.055 0.497
O 8f 0.204 0.408 0.810
O 4e 0.000 0.878 0.250
V has 5 O at 1.62–2.10 Å, not counting any longer bonds; Sn has 6 O at 2.03–2.07 Å.

The relaxation of V2SnO7 on the coarser k-mesh, printed by the script:
step   energy/eV  volume/Å³  force/(eV/Å)  pressure/GPa  cycles
   1  -239.08255    215.868        0.4888         0.096      13
   2  -239.10057    215.248        0.1415        -0.337      14
   3  -239.09864    216.372          0.33         0.304      14
   4  -239.13032    216.199         0.054         0.053      13
   5   -239.1322    215.984        0.0073         0.033      14

VASP's OSZICAR for V2SnO7, on the final 5×4×3 k-mesh:
       N       E                     dE             d eps       ncg     rms          rms(c)
DAV:   1    -0.239139402475E+03   -0.23914E+03   -0.40152E+00 11924   0.264E+01    0.300E+00
DAV:   2    -0.239119038972E+03    0.20364E-01   -0.70182E-01 12596   0.143E+01    0.185E+00
DAV:   3    -0.239136582346E+03   -0.17543E-01   -0.24305E-01 13268   0.595E+00    0.165E+00
DAV:   4    -0.239132269660E+03    0.43127E-02   -0.37529E-02 13196   0.389E+00    0.119E+00
DAV:   5    -0.239133005153E+03   -0.73549E-03   -0.14942E-02 13172   0.207E+00    0.290E-01
DAV:   6    -0.239132351307E+03    0.65385E-03   -0.32994E-03 13164   0.999E-01    0.119E-01
DAV:   7    -0.239132376449E+03   -0.25143E-04   -0.10063E-03 12748   0.325E-01    0.717E-02
DAV:   8    -0.239132357169E+03    0.19280E-04   -0.10432E-04  9724   0.181E-01    0.411E-02
DAV:   9    -0.239132354490E+03    0.26789E-05   -0.16419E-05  6620   0.936E-02
   1 F= -.23913235E+03 E0= -.23913235E+03  d E =-.158985E-52

V4SnO12, as DFT relaxed it:
C2; a 10.166, b 8.804, c 5.829, α 90.0, β 110.1, γ 90.0
V 4c 0.792 0.594 0.008
V 4c 0.804 0.411 0.524
Sn 2b 0.000 0.073 0.500
O 4c 0.617 0.586 0.859
O 4c 0.835 0.768 0.045
O 4c 0.630 0.409 0.445
O 4c 0.867 0.513 0.797
O 4c 0.853 0.502 0.303
O 4c 0.867 0.232 0.564
V has 4 O at 1.59–1.81 Å; Sn has 6 O at 2.02–2.06 Å.

The relaxation of V4SnO12 on the coarser k-mesh, printed by the script:
step   energy/eV  volume/Å³  force/(eV/Å)  pressure/GPa  cycles
   1  -196.69122    254.523        0.8935        -3.333      11
   2  -196.72882    249.464        0.8716        -2.531      13
   3  -196.78263    244.336        0.2122        -0.112      14
   4  -196.77879    243.969        0.2101         0.472      12
   5  -196.78834    244.788        0.0751         0.129      12
   6  -196.78842    244.934        0.0061        -0.077      14

VASP's OSZICAR for V4SnO12, on the final 4×4×4 k-mesh:
       N       E                     dE             d eps       ncg     rms          rms(c)
DAV:   1    -0.197336038487E+03   -0.19734E+03   -0.36924E+00  8677   0.378E+01    0.596E+00
DAV:   2    -0.197534388761E+03   -0.19835E+00   -0.22312E+00  8088   0.418E+01    0.756E+00
DAV:   3    -0.196784678305E+03    0.74971E+00   -0.66415E-01  8394   0.271E+01    0.105E+00
DAV:   4    -0.196789376489E+03   -0.46982E-02   -0.11113E-01  8096   0.367E+00    0.665E-01
DAV:   5    -0.196788478114E+03    0.89838E-03   -0.15258E-02  8615   0.276E+00    0.289E-01
DAV:   6    -0.196788323286E+03    0.15483E-03   -0.32178E-03  8376   0.115E+00    0.184E-01
DAV:   7    -0.196788207853E+03    0.11543E-03   -0.91812E-04  8645   0.513E-01    0.113E-01
DAV:   8    -0.196788201010E+03    0.68433E-05   -0.11864E-04  7568   0.159E-01    0.856E-02
DAV:   9    -0.196788187792E+03    0.13218E-04   -0.66415E-05  6671   0.182E-01    0.180E-02
DAV:  10    -0.196788183510E+03    0.42819E-05   -0.12563E-05  4280   0.680E-02
   1 F= -.19678818E+03 E0= -.19678818E+03  d E =-.380981E-21

NbV2O7, as DFT relaxed it:
P1; a 3.849, b 7.640, c 8.482, α 77.3, β 89.6, γ 75.5
Nb 0.184 0.650 0.569
Nb 0.227 0.611 0.180
V 0.821 0.355 0.449
V 0.913 0.007 0.815
V 0.902 0.030 0.191
V 0.031 0.394 0.918
O 0.905 0.175 0.969
O 0.082 0.825 0.023
O 0.703 0.574 0.895
O 0.285 0.402 0.084
O 0.494 0.009 0.178
O 0.495 0.007 0.815
O 0.269 0.424 0.746
O 0.724 0.569 0.232
O 0.288 0.428 0.417
O 0.703 0.590 0.542
O 0.890 0.181 0.307
O 0.082 0.829 0.678
O 0.096 0.796 0.337
O 0.894 0.199 0.623
Nb has 5 or 6 O at 1.78–2.16 Å, not counting any longer bonds; V has 4 to 6 O at 1.60–2.14 Å (uncounted ones from 2.24); Nb–V contacts of 3.15 Å.

The relaxation of NbV2O7 on the coarser k-mesh, printed by the script:
step   energy/eV  volume/Å³  force/(eV/Å)  pressure/GPa  cycles
   1  -249.21884    237.346        0.5445        -0.339      29
   2  -249.26448    235.284        0.2946        -0.192      15
   3  -249.26829    234.961        0.2333         0.303      14
   4  -249.27619    235.247         0.048         0.029      12
   5  -249.27643     235.16        0.0292         0.041      15
   6  -249.27653     235.23        0.0086        -0.024      17

VASP's OSZICAR for NbV2O7, on the final 6×3×3 k-mesh:
       N       E                     dE             d eps       ncg     rms          rms(c)
DAV:   1     0.434436352973E+04    0.43444E+04   -0.78627E+04 13024   0.207E+03
DAV:   2     0.631522267607E+03   -0.37128E+04   -0.35731E+04 16704   0.117E+03
DAV:   3    -0.204830954683E+03   -0.83635E+03   -0.76774E+03 22096   0.588E+02
DAV:   4    -0.365439485772E+03   -0.16061E+03   -0.15373E+03 23232   0.327E+02
DAV:   5    -0.385728220603E+03   -0.20289E+02   -0.19846E+02 23168   0.979E+01
DAV:   6    -0.388651326272E+03   -0.29231E+01   -0.28541E+01 23440   0.387E+01    0.130E+02
DAV:   7    -0.258375634141E+03    0.13028E+03   -0.65480E+01 21056   0.102E+02    0.598E+01
DAV:   8    -0.252209067070E+03    0.61666E+01   -0.10161E+02 22688   0.100E+02    0.337E+01
DAV:   9    -0.251468934281E+03    0.74013E+00   -0.13403E+01 22848   0.426E+01    0.354E+01
DAV:  10    -0.252684410097E+03   -0.12155E+01   -0.19208E+00 23712   0.142E+01    0.328E+01
DAV:  11    -0.250840386237E+03    0.18440E+01   -0.19632E+00 22592   0.261E+01    0.153E+01
DAV:  12    -0.249400421095E+03    0.14400E+01   -0.36902E+00 22384   0.337E+01    0.185E+01
DAV:  13    -0.249361681402E+03    0.38740E-01   -0.39552E-01 23744   0.538E+00    0.182E+01
DAV:  14    -0.249293713300E+03    0.67968E-01   -0.51836E-02 22280   0.202E+00    0.136E+01
DAV:  15    -0.249269164608E+03    0.24549E-01   -0.44511E-02 22576   0.139E+00    0.918E+00
DAV:  16    -0.249277868756E+03   -0.87041E-02   -0.15547E-01 21856   0.285E+00    0.276E+00
DAV:  17    -0.249284938740E+03   -0.70700E-02   -0.10966E-01 23048   0.250E+00    0.682E+00
DAV:  18    -0.249279420388E+03    0.55184E-02   -0.15076E-02 22312   0.129E+00    0.423E+00
DAV:  19    -0.249277970028E+03    0.14504E-02   -0.68264E-03 22656   0.697E-01    0.245E+00
DAV:  20    -0.249277905239E+03    0.64789E-04   -0.36973E-03 22912   0.553E-01    0.115E+00
DAV:  21    -0.249277928179E+03   -0.22940E-04   -0.18419E-03 23048   0.465E-01    0.428E-01
DAV:  22    -0.249277904665E+03    0.23514E-04   -0.54462E-04 22768   0.262E-01    0.191E-01
DAV:  23    -0.249277907615E+03   -0.29500E-05   -0.16857E-04 20088   0.118E-01    0.191E-01
DAV:  24    -0.249277899727E+03    0.78879E-05   -0.11221E-05 10928   0.582E-02    0.693E-02
DAV:  25    -0.249277902255E+03   -0.25279E-05   -0.60625E-05 17368   0.615E-02    0.753E-02
DAV:  26    -0.249277894291E+03    0.79644E-05   -0.75123E-06 10288   0.536E-02    0.198E-02
DAV:  27    -0.249277893542E+03    0.74853E-06   -0.58856E-06  9872   0.387E-02
   1 F= -.24927789E+03 E0= -.24927789E+03  d E =-.669143E-29  mag=     2.0000
